# Powder patterns and thermal motion: Rb9Ca5Sn4H27, polymorph S12

DFT here is VASP in r²SCAN+rVV10.

The nominal charges in Rb9Ca5Sn4H27 are Rb +1, Ca +2, Sn +2 and H -1.

Conventional cell of polymorph S12 at 300 K, from DFT's static cell and the learned potential's expansion by zero-point and thermal motion together
| Space group | a (Å) | b | c | α (°) | β | γ |
| --- | --- | --- | --- | --- | --- | --- |
| P1 | 6.060 | 9.370 | 17.774 | 79.7 | 91.0 | 72.3 |

Its highest X-ray peaks from 2θ = 3.1° to 70°, simulated for a wavelength of 1.5406 Å and lines 0.12° wide, each given by the reflection that adds the most at its top
| h k l | d (Å) | 2θ (°) | Peak's height (highest = 100) |
| --- | --- | --- | --- |
| 0 0 1 | 17.437 | 5.06 | 100 |
| 0 2 4 | 3.440 | 25.88 | 32 |
| 1 1 −4 | 3.380 | 26.35 | 52 |
| 1 0 4 | 3.355 | 26.54 | 60 |
| 1 −2 0 | 3.057 | 29.19 | 50 |
| 2 1 0 | 3.029 | 29.46 | 78 |

Mean square displacements in S12 at 300 K, in the learned potential (Å²)
| H | Ca | Rb | Sn |
| --- | --- | --- | --- |
| 0.0764 | 0.0200 | 0.0426 | 0.0365 |

Limits and warnings
Texture, absorption, anomalous scattering and diffuse scattering are left out.
The peaks' angles have no error bar, since the learned potential's relaxed structure is too far from DFT's for their lines to be compared.
For these phonons DFT's structure of S12 was relaxed afresh in the learned potential, which changed it by −0.9% in volume and up to 0.92 Å in an atom's place. Only the thermal motion and expansion come from the result, which can differ from the search's structure too.
In S12 65% of the rms force at 100 K isn't harmonic, so its values at that temperature and above are rough.
No separate long-range electric term is added to the phonons, so the splitting of longitudinal from transverse optical modes is missing at Γ and rough near it.
Ordinary hydrogen gives neutrons a large incoherent background, and the deuteride's strengths would differ.
